# Searches of neighbouring compositions: NaInAgHgO2

DFT here is VASP in r²SCAN+rVV10. “The potential” is a learned interatomic potential.

Na2In2Ag3Hg3O5, as DFT relaxed it:
Pm; a 10.461, b 3.238, c 13.604, α 90.0, β 101.6, γ 90.0
Na 1b 0.103 0.500 0.255
Na 1b 0.000 0.500 0.582
Na 1a 0.605 0.000 0.256
Na 1a 0.499 0.000 0.582
In 1a 0.202 0.000 0.472
In 1a 0.902 0.000 0.359
In 1b 0.704 0.500 0.477
In 1b 0.404 0.500 0.363
Ag 1b 0.206 0.500 0.966
Ag 1a 0.385 0.000 0.874
Ag 1a 0.026 0.000 0.056
Ag 1a 0.665 0.000 0.968
Ag 1b 0.575 0.500 0.796
Ag 1b 0.493 0.500 0.046
Hg 1b 0.305 0.500 0.703
Hg 1b 0.783 0.500 0.131
Hg 1a 0.075 0.000 0.804
Hg 1b 0.867 0.500 0.905
Hg 1a 0.296 0.000 0.135
Hg 1a 0.800 0.000 0.713
O 1a 0.942 0.000 0.210
O 1a 0.160 0.000 0.617
O 1b 0.761 0.500 0.327
O 1a 0.844 0.000 0.507
O 1b 0.051 0.500 0.415
O 1b 0.447 0.500 0.217
O 1b 0.658 0.500 0.622
O 1a 0.262 0.000 0.326
O 1b 0.343 0.500 0.506
O 1a 0.553 0.000 0.419
Na has 5 O at 2.30–2.44 Å; In has 6 O at 2.10–2.29 Å; Ag has 0 or 1 O at 2.43–2.68 Å; Hg has 0 to 3 O at 2.36–2.86 Å.

The relaxation of Na2In2Ag3Hg3O5 on the coarser k-mesh, printed by the script:
step   energy/eV  volume/Å³  force/(eV/Å)  pressure/GPa  cycles
   1  -594.27108     446.32        0.3173         1.894      11
   2  -594.37313     449.45        0.1001         0.521      17
   3  -594.38515    452.153        0.0291        -0.101      15
   4  -594.43086    452.153        0.0998        -0.125      11
   5   -594.4487     451.37        0.0297         0.011      15

VASP's OSZICAR for Na2In2Ag3Hg3O5, on the final 10×4×3 k-mesh:
       N       E                     dE             d eps       ncg     rms          rms(c)
DAV:   1    -0.594765510709E+03   -0.59477E+03   -0.87182E+00 34995   0.297E+01    0.494E+00
DAV:   2    -0.594478166496E+03    0.28734E+00   -0.18546E+00 36090   0.155E+01    0.257E+00
DAV:   3    -0.594457013027E+03    0.21153E-01   -0.35763E-01 36600   0.539E+00    0.162E+00
DAV:   4    -0.594453806893E+03    0.32061E-02   -0.67020E-02 35715   0.251E+00    0.108E+00
DAV:   5    -0.594453823345E+03   -0.16452E-04   -0.13350E-02 37305   0.919E-01    0.771E-01
DAV:   6    -0.594453784008E+03    0.39337E-04   -0.28296E-03 37425   0.735E-01    0.187E-01
DAV:   7    -0.594453686122E+03    0.97886E-04   -0.10817E-03 36645   0.274E-01    0.625E-02
DAV:   8    -0.594453678871E+03    0.72509E-05   -0.17281E-04 30030   0.127E-01    0.414E-02
DAV:   9    -0.594453673098E+03    0.57726E-05   -0.16524E-05 15795   0.806E-02
   1 F= -.59445367E+03 E0= -.59444869E+03  d E =-.996373E-02

NaHg5, as DFT relaxed it:
C2/m; a 8.888, b 5.132, c 6.263, α 90.0, β 90.1, γ 90.0
Na 2a 0.000 0.000 0.000
Hg 4i 0.666 0.000 0.752
Hg 2c 0.000 0.000 0.500
Hg 4i 0.333 0.000 0.752
Na has 14 neighbours at 3.13–3.34 Å; Hg has 2 or 11 neighbours at 2.96–3.36 Å.

The relaxation of NaHg5 on the coarser k-mesh, printed by the script:
step   energy/eV  volume/Å³  force/(eV/Å)  pressure/GPa  cycles
   1  -247.61665    154.181        0.0293        -1.431       9
   2  -247.64049    151.117        0.0349        -0.934      11
   3  -247.66125    145.409        0.0263         0.221      12
   4  -247.66499    145.447        0.0113         0.143      11
   5  -247.66609    145.841        0.0115          0.02      11
   6   -247.6664    145.686        0.0033         0.122      10
   7   -247.6389    145.686        0.0033        -0.446       9
   8  -247.64376    142.791        0.0028         0.221       9
   9  -247.64926    142.381        0.0076         0.195      11
  10  -247.64988    142.862        0.0014         0.062      13

VASP's OSZICAR for NaHg5, on the final 8×8×6 k-mesh:
       N       E                     dE             d eps       ncg     rms          rms(c)
DAV:   1    -0.247724190492E+03   -0.24772E+03   -0.18291E+00 21048   0.147E+01    0.214E+00
DAV:   2    -0.247657537085E+03    0.66653E-01   -0.24932E-01 23824   0.527E+00    0.110E+00
DAV:   3    -0.247654690632E+03    0.28465E-02   -0.27199E-02 23812   0.121E+00    0.382E-01
DAV:   4    -0.247654240775E+03    0.44986E-03   -0.12476E-03 20240   0.453E-01    0.116E-01
DAV:   5    -0.247653989775E+03    0.25100E-03   -0.24753E-04 23856   0.110E-01    0.360E-02
DAV:   6    -0.247653936752E+03    0.53024E-04   -0.23060E-05 20556   0.453E-02    0.153E-02
DAV:   7    -0.247653921456E+03    0.15295E-04   -0.26239E-06 12920   0.122E-02    0.335E-03
DAV:   8    -0.247653928465E+03   -0.70091E-05   -0.59841E-07  9716   0.785E-03    0.247E-03
DAV:   9    -0.247653927398E+03    0.10677E-05   -0.25193E-07  9260   0.520E-03
   1 F= -.24765393E+03 E0= -.24764988E+03  d E =-.809117E-02

NaHg3, as DFT relaxed it:
P63/mmc; a 6.433, b 6.433, c 5.243, α 90.0, β 90.0, γ 120.0
Na 2c 0.667 0.333 0.750
Hg 6h 0.832 0.168 0.250
Na has 12 neighbours at 3.20–3.22 Å; Hg has 12 neighbours at 3.19–3.24 Å.

The relaxation of NaHg3 on the coarser k-mesh, printed by the script:
step   energy/eV  volume/Å³  force/(eV/Å)  pressure/GPa  cycles
   1  -300.45365    196.104        0.0697        -0.994      10
   2  -300.47774    192.207        0.0772         -0.42      10
   3  -300.50015    190.065        0.0309         -0.18      11
   4   -300.5047    187.788        0.0188         0.215      11
   5   -300.5056    188.258        0.0052         0.016       9
   6  -300.50578    187.908         0.001         0.182      11

VASP's OSZICAR for NaHg3, on the final 7×6×6 k-mesh:
       N       E                     dE             d eps       ncg     rms          rms(c)
DAV:   1    -0.300537631108E+03   -0.30054E+03   -0.23154E+00  6120   0.149E+01    0.245E+00
DAV:   2    -0.300468728910E+03    0.68902E-01   -0.30742E-01  6552   0.516E+00    0.129E+00
DAV:   3    -0.300465298544E+03    0.34304E-02   -0.30989E-02  6896   0.119E+00    0.426E-01
DAV:   4    -0.300464621742E+03    0.67680E-03   -0.15276E-03  6024   0.464E-01    0.118E-01
DAV:   5    -0.300464247818E+03    0.37392E-03   -0.30495E-04  7064   0.103E-01    0.358E-02
DAV:   6    -0.300464155673E+03    0.92145E-04   -0.27676E-05  5432   0.462E-02    0.150E-02
DAV:   7    -0.300464132043E+03    0.23631E-04   -0.36897E-06  3408   0.140E-02    0.301E-03
DAV:   8    -0.300464141145E+03   -0.91018E-05   -0.77643E-07  2896   0.968E-03    0.265E-03
DAV:   9    -0.300464139202E+03    0.19421E-05   -0.37600E-07  2896   0.551E-03
   1 F= -.30046414E+03 E0= -.30045714E+03  d E =-.139998E-01

InAg3, as DFT relaxed it:
Pmmn (origin choice 1); a 4.764, b 5.792, c 5.221, α 90.0, β 90.0, γ 90.0
In 2a 0.500 0.500 0.336
Ag 2b 0.000 0.500 0.666
Ag 4e 0.000 0.251 0.160
In has 12 neighbours at 2.90–3.01 Å; Ag has 12 neighbours at 2.88–3.01 Å.

The relaxation of InAg3 on the coarser k-mesh, printed by the script:
step   energy/eV  volume/Å³  force/(eV/Å)  pressure/GPa  cycles
   1  -157.55734    146.471         0.032        -1.665      11
   2   -157.5747    143.766        0.0438         0.208      12
   3  -157.57792    143.916        0.0193         0.091      12
   4  -157.57794    144.089        0.0097        -0.072      15

VASP's OSZICAR for InAg3, on the final 7×7×6 k-mesh:
       N       E                     dE             d eps       ncg     rms          rms(c)
DAV:   1    -0.157549291415E+03   -0.15755E+03   -0.25336E+00 18912   0.185E+01    0.172E+00
DAV:   2    -0.157533238924E+03    0.16052E-01   -0.27959E-01 21152   0.707E+00    0.115E+00
DAV:   3    -0.157532218931E+03    0.10200E-02   -0.30856E-02 19856   0.227E+00    0.591E-01
DAV:   4    -0.157531536972E+03    0.68196E-03   -0.54886E-03 19968   0.126E+00    0.153E-01
DAV:   5    -0.157531456263E+03    0.80709E-04   -0.10163E-03 20920   0.522E-01    0.469E-02
DAV:   6    -0.157531494114E+03   -0.37851E-04   -0.21423E-04 20872   0.204E-01    0.240E-02
DAV:   7    -0.157531499249E+03   -0.51344E-05   -0.27622E-05 13056   0.749E-02    0.112E-02
DAV:   8    -0.157531502608E+03   -0.33589E-05   -0.11201E-05 11248   0.563E-02    0.168E-03
DAV:   9    -0.157531502604E+03    0.31687E-08   -0.18854E-06  7096   0.445E-02
   1 F= -.15753150E+03 E0= -.15752531E+03  d E =-.123795E-01

HgO, as DFT relaxed it:
Pnma; a 6.643, b 5.510, c 3.526, α 90.0, β 90.0, γ 90.0
Hg 4c 0.615 0.750 0.749
O 4c 0.864 0.750 0.085
Hg has 2 O at 2.03–2.04 Å.

The relaxation of HgO on the coarser k-mesh, printed by the script:
step   energy/eV  volume/Å³  force/(eV/Å)  pressure/GPa  cycles
   1  -221.35669    133.957        0.0763        -1.792       9
   2  -221.37649    131.292        0.0732        -1.032      11
   3  -221.39059    128.233        0.0065         0.202      13
   4  -221.39096    128.588        0.0019         0.152      13
   5  -221.39083    129.062        0.0023        -0.042      12

VASP's OSZICAR for HgO, on the final 7×4×4 k-mesh:
       N       E                     dE             d eps       ncg     rms          rms(c)
DAV:   1    -0.221415066698E+03   -0.22142E+03   -0.15884E+00  6824   0.135E+01    0.219E+00
DAV:   2    -0.221392512932E+03    0.22554E-01   -0.14449E-01  8128   0.366E+00    0.125E+00
DAV:   3    -0.221391704601E+03    0.80833E-03   -0.10939E-02  7768   0.140E+00    0.513E-01
DAV:   4    -0.221391571851E+03    0.13275E-03   -0.11739E-03  7304   0.272E-01    0.102E-01
DAV:   5    -0.221391577754E+03   -0.59037E-05   -0.22545E-04  7704   0.161E-01    0.442E-02
DAV:   6    -0.221391578759E+03   -0.10043E-05   -0.20376E-05  5808   0.563E-02
   1 F= -.22139158E+03 E0= -.22139158E+03  d E =-.292835-116

The lowest states of the two searches for Na2In2Ag3Hg3O5, in the potential:
group  atoms  Å³/atom  meV/atom
Pm        30    14.88       0.0
Cm        15    14.72       1.6
Pm        30    14.77       2.1
Cm        30    14.82       2.2
Cm        30    14.71       4.6
Pm        60    15.62       6.5
P1        30    14.74       7.3
Cm        60    15.60       7.8
P1        60    15.65       8.2
P1        60    15.63       8.3
Pm        60    15.56       9.0
Pm        60    15.59       9.1

The lowest of them:
Pm; a 10.433, b 3.210, c 13.620, α 90.0, β 101.9, γ 90.0
Na 1b 0.895 0.500 0.746
Na 1b 0.000 0.500 0.418
Na 1a 0.395 0.000 0.745
Na 1a 0.501 0.000 0.418
In 1a 0.796 0.000 0.528
In 1a 0.097 0.000 0.641
In 1b 0.294 0.500 0.525
In 1b 0.596 0.500 0.638
Ag 1b 0.796 0.500 0.034
Ag 1a 0.619 0.000 0.125
Ag 1a 0.975 0.000 0.947
Ag 1a 0.329 0.000 0.029
Ag 1b 0.430 0.500 0.199
Ag 1b 0.505 0.500 0.955
Hg 1b 0.701 0.500 0.294
Hg 1b 0.210 0.500 0.869
Hg 1a 0.930 0.000 0.195
Hg 1b 0.134 0.500 0.097
Hg 1a 0.702 0.000 0.868
Hg 1a 0.210 0.000 0.283
O 1a 0.059 0.000 0.790
O 1a 0.838 0.000 0.384
O 1b 0.238 0.500 0.674
O 1a 0.155 0.000 0.495
O 1b 0.948 0.500 0.586
O 1b 0.556 0.500 0.784
O 1b 0.338 0.500 0.379
O 1a 0.737 0.000 0.674
O 1b 0.656 0.500 0.494
O 1a 0.446 0.000 0.582
Na has 5 O at 2.30–2.45 Å; In has 6 O at 2.09–2.27 Å; Ag has 0 or 1 O at 2.47–2.82 Å; Hg has 0 to 3 O at 2.31–2.92 Å.

The lowest of them:
P1; a 5.559, b 6.347, c 14.293, α 83.9, β 79.2, γ 73.4
Na 0.293 0.101 0.152
Na 0.815 0.058 0.833
Na 0.826 0.546 0.843
Na 0.279 0.620 0.154
In 0.798 0.761 0.046
In 0.306 0.405 0.944
In 0.797 0.253 0.048
In 0.302 0.908 0.942
In 0.397 0.684 0.727
In 0.766 0.466 0.247
Ag 0.684 0.924 0.543
Ag 0.406 0.741 0.436
Ag 0.650 0.986 0.292
Ag 0.401 0.189 0.703
Hg 0.057 0.569 0.622
Hg 0.977 0.637 0.386
Hg 0.033 0.104 0.369
Hg 0.694 0.408 0.556
Hg 0.399 0.287 0.435
Hg 0.110 0.034 0.596
O 0.031 0.439 0.092
O 0.523 0.876 0.806
O 0.049 0.936 0.078
O 0.524 0.391 0.807
O 0.549 0.083 0.995
O 0.055 0.230 0.914
O 0.058 0.722 0.910
O 0.576 0.290 0.185
O 0.549 0.581 0.996
O 0.583 0.769 0.185
Na has 5 O at 2.29–2.50 Å; In has 2 to 6 O at 2.08–2.41 Å; Ag has 0 or 2 O at 2.31–2.37 Å.

The lowest states of the two searches for Na2In3Ag3Hg2O5, in the potential:
group  atoms  Å³/atom  meV/atom
Cm        60    14.97       0.0
Cm        60    15.06       2.0
Cm        60    15.00       6.3
Cm        60    14.96       6.4
Cm        60    15.04       7.5
Cm        60    15.04       8.2
P1        30    15.69     121.6
P1        30    15.85     121.6
P1        30    15.70     123.4
P1        30    15.48     130.4
P1        30    15.52     131.3
P1        30    15.53     131.4

The lowest of them:
Cm; a 45.120, b 3.192, c 12.971, α 90.0, β 106.0, γ 90.0
Na 2a 0.990 0.000 0.153
Na 2a 0.829 0.500 0.860
Na 2a 0.935 0.500 0.721
Na 2a 0.881 0.000 0.789
Na 2a 0.990 0.000 0.651
Na 2a 0.829 0.500 0.356
Na 2a 0.936 0.500 0.223
Na 2a 0.883 0.000 0.291
In 2a 0.882 0.000 0.041
In 2a 0.544 0.000 0.335
In 2a 0.989 0.000 0.907
In 2a 0.826 0.500 0.609
In 2a 0.569 0.500 0.112
In 2a 0.934 0.500 0.472
In 2a 0.881 0.000 0.540
In 2a 0.542 0.000 0.832
In 2a 0.989 0.000 0.408
In 2a 0.829 0.500 0.113
In 2a 0.570 0.500 0.609
In 2a 0.935 0.500 0.970
Ag 2a 0.705 0.000 0.599
Ag 2a 0.773 0.000 0.722
Ag 2a 0.610 0.000 0.293
Ag 2a 0.703 0.000 0.382
Ag 2a 0.773 0.000 0.393
Ag 2a 0.609 0.000 0.509
Ag 2a 0.681 0.000 0.079
Ag 2a 0.772 0.000 0.169
Ag 2a 0.616 0.000 0.736
Ag 2a 0.682 0.000 0.861
Ag 2a 0.773 0.000 0.947
Ag 2a 0.615 0.000 0.075
Hg 2a 0.661 0.500 0.672
Hg 2a 0.730 0.500 0.790
Hg 2a 0.656 0.500 0.446
Hg 2a 0.727 0.500 0.015
Hg 2a 0.660 0.500 0.226
Hg 2a 0.729 0.500 0.244
Hg 2a 0.632 0.500 0.922
Hg 2a 0.751 0.500 0.534
O 2a 0.877 0.500 0.649
O 2a 0.993 0.500 0.796
O 2a 0.824 0.000 0.718
O 2a 0.545 0.500 0.727
O 2a 0.932 0.000 0.082
O 2a 0.884 0.500 0.929
O 2a 0.984 0.500 0.515
O 2a 0.829 0.000 0.496
O 2a 0.540 0.500 0.448
O 2a 0.938 0.000 0.859
O 2a 0.879 0.500 0.151
O 2a 0.993 0.500 0.298
O 2a 0.827 0.000 0.219
O 2a 0.543 0.500 0.225
O 2a 0.931 0.000 0.583
O 2a 0.884 0.500 0.429
O 2a 0.985 0.500 0.013
O 2a 0.831 0.000 0.000
O 2a 0.541 0.500 0.945
O 2a 0.938 0.000 0.360
Na has 5 or 6 O at 2.32–2.55 Å; In has 2 to 6 O at 2.11–2.25 Å; Ag has 0 to 2 O at 2.35–3.33 Å.

The lowest states of the two searches for Na3In2Ag2Hg3O5, in the potential:
group  atoms  Å³/atom  meV/atom
Cm        15    15.12       0.0
Pm        30    15.11       4.0
Cm        45    15.07       5.9
Pm        30    15.03       5.9
Pm        30    15.11       6.3
Cm        45    15.07       6.5
P1        30    15.42      11.6
P1        60    15.48      12.1
P1        60    15.49      12.8
P1        30    15.41      13.1
P1        60    15.52      14.2
P1        30    15.48      14.4

The lowest of them:
Cm; a 10.533, b 3.232, c 13.538, α 90.0, β 100.1, γ 90.0
Na 2a 0.979 0.500 0.542
Na 2a 0.770 0.000 0.631
Na 2a 0.655 0.000 0.954
In 2a 0.572 0.500 0.735
In 2a 0.868 0.500 0.846
Ag 2a 0.504 0.000 0.260
Ag 2a 0.638 0.500 0.423
Hg 2a 0.705 0.500 0.185
Hg 2a 0.838 0.000 0.363
Hg 2a 0.932 0.000 0.088
O 2a 0.505 0.500 0.879
O 2a 0.818 0.500 0.991
O 2a 0.618 0.500 0.589
O 2a 0.931 0.500 0.700
O 2a 0.719 0.000 0.793
Na has 3 or 5 O at 2.20–2.41 Å; In has 6 O at 2.11–2.28 Å; Ag has 0 or 1 O at 2.31 Å; Hg has 0 to 2 O at 2.29–3.07 Å.

The lowest states of the two searches for Na3In2Ag3Hg2O5, in the potential:
group  atoms  Å³/atom  meV/atom
P1        60    15.91       0.0
P1        60    16.21       0.2
P1        60    15.77       0.9
P1        60    15.88       0.9
P1        60    16.22       1.6
P1        60    15.72       1.7
Cm        15    14.92      22.6
Cm        30    14.93      24.0
P1        30    14.87      24.1
Cm        15    14.94      25.7
Cm        30    14.96      27.6
Cm        30    15.28      28.2

The lowest of them:
P1; a 8.401, b 8.536, c 14.015, α 85.8, β 73.9, γ 81.6
Na 0.258 0.982 0.787
Na 0.613 0.874 0.789
Na 0.654 0.872 0.183
Na 0.511 0.277 0.190
Na 0.403 0.630 0.180
Na 0.487 0.231 0.794
Na 0.759 0.483 0.789
Na 0.109 0.361 0.796
Na 0.159 0.373 0.186
Na 0.014 0.756 0.183
Na 0.909 0.110 0.189
Na 0.004 0.721 0.785
In 0.323 0.806 0.987
In 0.571 0.055 0.992
In 0.450 0.433 0.981
In 0.198 0.177 0.993
In 0.821 0.305 0.993
In 0.072 0.554 0.990
In 0.950 0.932 0.980
In 0.700 0.679 0.987
Ag 0.293 0.271 0.415
Ag 0.667 0.873 0.572
Ag 0.712 0.197 0.599
Ag 0.351 0.110 0.576
Ag 0.348 0.604 0.401
Ag 0.384 0.608 0.759
Ag 0.658 0.713 0.400
Ag 0.009 0.319 0.594
Ag 0.984 0.682 0.565
Ag 0.953 0.871 0.406
Ag 0.636 0.385 0.421
Ag 0.870 0.119 0.768
Hg 0.029 0.991 0.586
Hg 0.610 0.076 0.389
Hg 0.342 0.775 0.575
Hg 0.300 0.937 0.364
Hg 0.666 0.537 0.589
Hg 0.326 0.439 0.593
Hg 0.992 0.534 0.388
Hg 0.961 0.200 0.408
O 0.741 0.093 0.075
O 0.113 0.963 0.070
O 0.532 0.646 0.894
O 0.402 0.019 0.906
O 0.661 0.265 0.897
O 0.779 0.896 0.895
O 0.803 0.898 0.292
O 0.498 0.837 0.071
O 0.372 0.226 0.070
O 0.507 0.050 0.682
O 0.242 0.595 0.072
O 0.612 0.468 0.069
O 0.030 0.146 0.898
O 0.903 0.516 0.906
O 0.161 0.766 0.894
O 0.277 0.393 0.898
O 0.297 0.447 0.292
O 0.997 0.336 0.076
O 0.872 0.725 0.067
O 0.014 0.521 0.685
Na has 4 O at 2.23–2.56 Å; In has 6 O at 2.13–2.26 Å; Ag has 0 to 3 O at 2.14–2.64 Å; Hg has 0 or 1 O at 2.27–2.60 Å; Ag–Ag contacts of 2.68–2.70 Å.

The lowest states of the two searches for Na3In3Ag2Hg2O5, in the potential:
group  atoms  Å³/atom  meV/atom
P1        30    14.97       0.0
Cm        30    14.96       0.5
Cm        30    14.96       0.7
P1        30    14.98       0.9
P1        30    14.97       1.0
Cm        30    14.97       1.4
P1        60    16.45     107.5
P1        60    16.42     108.0
P1        60    16.57     108.5
P1        60    16.46     110.9
P1        60    16.61     111.2
P1        60    16.50     111.2

The lowest of them:
P1; a 3.208, b 3.209, c 50.416, α 88.2, β 88.2, γ 60.0
Na 0.898 0.886 0.364
Na 0.299 0.290 0.149
Na 0.598 0.588 0.256
Na 0.065 0.036 0.905
Na 0.467 0.440 0.690
Na 0.767 0.737 0.797
In 0.651 0.642 0.094
In 0.248 0.237 0.311
In 0.948 0.939 0.203
In 0.819 0.792 0.635
In 0.416 0.387 0.852
In 0.117 0.088 0.744
Ag 0.334 0.323 0.050
Ag 0.872 0.853 0.460
Ag 0.526 0.505 0.502
Ag 0.500 0.474 0.591
Hg 0.219 0.202 0.415
Hg 0.017 0.004 0.006
Hg 0.847 0.824 0.546
Hg 0.711 0.687 0.956
O 0.976 0.967 0.118
O 0.574 0.563 0.334
O 0.922 0.911 0.288
O 0.622 0.614 0.180
O 0.274 0.265 0.226
O 0.144 0.117 0.659
O 0.742 0.712 0.875
O 0.090 0.061 0.829
O 0.790 0.763 0.721
O 0.443 0.414 0.767
Na has 3 or 6 O at 2.40–2.44 Å; In has 3 or 6 O at 2.18–2.22 Å.
